# Phonons of ZnBr2 in DFT: Zn5Fe5Co5Br24O3

Calculated with VASP (r²SCAN+rVV10) and phonopy.

## The displacements

| Run | Atom | Displacement (Å) | Energy above the undisplaced cell (meV) | Restoring force over displacement (eV/Å²) | Electronic steps |
| --- | --- | --- | --- | --- | --- |
| 1 | Zn 1 | −0.0097 −0.0097 −0.0145 | 1.36 | 6.805 | 13 |
| 2 | Br 17 | −0.0097 −0.0097 −0.0145 | 0.71 | 5.493 | 12 |
| 3 | Br 17 | 0.0097 0.0097 0.0145 | 1.43 | 5.266 | 13 |
| 4 | Zn 1 | 0.0097 0.0097 0.0145 | 1.36 | 6.806 | 13 |

## The run that the report quotes

```
DAV:   7    -0.602261426663E+03    0.69853E-05   -0.18137E-03   744   0.710E-01    0.427E-02
DAV:   8    -0.602261352310E+03    0.74353E-04   -0.98392E-04   720   0.539E-01    0.151E-02
DAV:   9    -0.602261329074E+03    0.23236E-04   -0.16923E-04   760   0.195E-01    0.114E-02
DAV:  10    -0.602261308315E+03    0.20759E-04   -0.22175E-05   584   0.831E-02    0.577E-03
DAV:  11    -0.602261292303E+03    0.16012E-04   -0.91659E-06   472   0.553E-02    0.141E-03
DAV:  12    -0.602261294948E+03   -0.26451E-05   -0.43115E-06   424   0.294E-02    0.101E-03
DAV:  13    -0.602261294300E+03    0.64763E-06   -0.10883E-06   336   0.173E-02
   1 F= -.60226129E+03 E0= -.60226129E+03  d E =-.919275E-18
```

```
  FREE ENERGIE OF THE ION-ELECTRON SYSTEM (eV)
  ---------------------------------------------------
  free  energy   TOTEN  =      -602.26129430 eV

  energy  without entropy=     -602.26129430  energy(sigma->0) =     -602.26129430
 POSITION                                       TOTAL-FORCE (eV/Angst)
 -----------------------------------------------------------------------------------
     -7.67408     -7.67408    -11.41235        -0.062931     -0.055875     -0.107940
    -11.52574      0.00000      0.00000         0.014585     -0.000574     -0.013016
     -7.68383      0.00000      0.00000         0.001874      0.001866     -0.004432
     -3.84191      0.00000      0.00000         0.001964     -0.000577     -0.004517
     -7.68383     -3.84191      0.00000        -0.000614      0.001938     -0.004631
     -3.84191     -3.84191      0.00000         0.003424      0.003388     -0.000430
     -7.68383      3.84191      0.00000        -0.000606      0.014490     -0.013055
     -3.84191      3.84191      0.00000        -0.001782     -0.001817     -0.000420
     -5.76287     -5.76287     -5.71342         0.000398     -0.000626      0.001902
     -9.60478      1.92096     -5.71342         0.001097      0.001074      0.001244
     -5.76287      1.92096     -5.71342         0.000347      0.000805      0.000913
     -1.92096      1.92096     -5.71342        -0.001886     -0.001888      0.001251
     -5.76287     -1.92096     -5.71342         0.000599      0.000589      0.000574
     -1.92096     -1.92096     -5.71342        -0.000632      0.000395      0.001953
     -5.76287      5.76287     -5.71342        -0.000845     -0.000852      0.002604
     -9.60478     -1.92096     -5.71342         0.000840      0.000334      0.000936
    -13.44670      0.00000     -9.95636         0.054359      0.000330      0.039841
     -9.60478     -0.00000     -9.95636        -0.005191     -0.000248     -0.016095
     -5.76287      0.00000     -9.95636         0.000377     -0.000262     -0.016506
     -1.92096      0.00000     -9.95636        -0.002486      0.000634     -0.008571
     -5.76287     -3.84191     -9.95636        -0.000658     -0.001056     -0.016125
     -9.60478      3.84191     -9.95636        -0.003203     -0.001647     -0.015441
     -5.76287      3.84191     -9.95636         0.003305     -0.000386     -0.014809
     -9.60478     -3.84191     -9.95636         0.000392      0.000169     -0.016937
     -7.68383     -5.76287     -7.18391         0.000713      0.000371      0.016582
    -11.52574      1.92096     -7.18391        -0.000833      0.000048      0.016451
     -7.68383      1.92096     -7.18391        -0.000433     -0.000173      0.017147
     -3.84191      1.92096     -7.18391         0.000219      0.000121      0.017288
     -7.68383     -1.92096     -7.18391        -0.000292     -0.000085      0.017297
     -3.84191     -1.92096     -7.18391        -0.000556     -0.000183      0.017208
     -7.68383      5.76287     -7.18391         0.000925     -0.000256      0.016592
    -11.52574     -1.92096     -7.18391        -0.000442     -0.000144      0.016393
     -7.68383     -5.76287     -1.47049         0.000673     -0.003447      0.027465
    -11.52574      1.92096     -1.47049        -0.001460     -0.003222      0.019699
     -7.68383      1.92096     -1.47049        -0.000303     -0.005238      0.019011
     -3.84191      1.92096     -1.47049         0.000086      0.000826      0.018336
     -7.68383     -1.92096     -1.47049        -0.000276      0.000497      0.018587
     -3.84191     -1.92096     -1.47049        -0.001083     -0.000748      0.018826
     -7.68383      5.76287     -1.47049         0.000958      0.049320      0.071438
    -11.52574     -1.92096     -1.47049        -0.000342      0.002915      0.020339
    -13.44670      0.00000     -4.24293        -0.000156      0.000473     -0.018782
     -9.60478     -0.00000     -4.24293        -0.000099     -0.000419     -0.017940
     -5.76287      0.00000     -4.24293        -0.000227     -0.000544     -0.017982
     -1.92096      0.00000     -4.24293         0.000349      0.000636     -0.018754
     -5.76287     -3.84191     -4.24293        -0.000185     -0.000321     -0.018115
     -9.60478      3.84191     -4.24293         0.000111     -0.000828     -0.018660
     -5.76287      3.84191     -4.24293        -0.000174      0.000025     -0.018850
     -9.60478     -3.84191     -4.24293         0.000098      0.000172     -0.017870
 -----------------------------------------------------------------------------------
    total drift:                                0.001337      0.001873     -0.000926
```

## Frequencies at the wave vectors that the supercell holds, in THz

(0.000, 0.500, 0.000): 1.06 1.06 1.26 1.26 1.52 1.52 2.07 2.07 3.21 3.21 5.20 5.20 5.65 5.65 6.45 6.45 6.82 6.82

(0.250, 0.250, 0.000): 1.12 1.26 1.72 1.80 1.92 2.04 2.40 2.54 2.72 2.76 4.85 4.91 6.06 6.08 6.43 6.46 6.67 6.76

(0.500, 0.500, 0.000): 1.93 1.93 2.21 2.21 2.60 2.60 2.63 2.63 2.86 2.86 5.58 5.58 6.22 6.22 6.31 6.31 6.39 6.39

Further known sources of error: the mesh of k-points or wave vectors.
